# A molecule's splitting by DFT for S248: BaZn3Au5

Its self-consistent runs, the preliminary ones and those for corrections included. Energies and band edges depend on the cutoff and k-points, and different programs and functionals share no zero. A gap that is reported also takes in k-points off these meshes
| Program | Functional | Cutoff (eV) | Cell | Å³/atom | k-points | Energy (eV) | Band edges on its mesh (eV) | Pressure (GPa) | Largest force (eV/Å) |
| --- | --- | --- | --- | --- | --- | --- | --- | --- | --- |
| Our DFT code | r2scan | 500 | Ba2Au10Zn6 | 20.176 | 14 | −163526.07354 |  | 1.418 | 0.0569 |
| Our DFT code | r2scan | 500 | Ba2Au10Zn6 | 20.497 | 58 | −163526.01796 |  | 0.006 | 0.0061 |
| Our DFT code | r2scan | 500 | Ba2Au10Zn6 | 20.497 | 136 | −163526.01870 |  | 0.030 | 0.0257 |
| Our DFT code | r2scan | 500 | Au20Zn12Ba4 | 49.011 | 11 | −327045.11608 |  | −0.287 | 0.2428 |
| Our DFT code | r2scan | 500 | Au20Zn12Ba4 | 49.011 | 11 | −327045.12621 |  | −0.255 | 0.2405 |
| Our DFT code | r2scan | 500 | Au20Zn12Ba4 | 49.011 | 11 | −327045.13667 |  | −0.254 | 0.2456 |
| Our DFT code | r2scan | 500 | O1H2 | 650.000 | 1 | −600.36901 | −7.5530 −0.3188 | −0.000 | 0.0027 |
| Our DFT code | r2scan | 500 | Au20Zn12Ba4O1H2 | 45.241 | 7 | −327645.59949 |  | −0.344 | 0.2631 |
| Our DFT code | r2scan | 500 | Au20Zn12Ba4 | 49.011 | 7 | −327045.13166 |  | −0.254 | 0.2569 |
| Our DFT code | r2scan | 500 | Au20Zn12Ba4O1H2 | 45.241 | 7 | −327645.53353 |  | −0.376 | 0.2546 |
| Our DFT code | r2scan | 500 | Au20Zn12Ba4O1H2 | 45.241 | 7 | −327645.38566 |  | −0.291 | 0.2555 |
| Our DFT code | r2scan | 500 | Au20Zn12Ba4O1H2 | 45.241 | 7 | −327645.28298 |  | −0.159 | 0.2773 |
| Our DFT code | r2scan | 500 | Au20Zn12Ba4 | 49.011 | 7 | −327045.14802 |  | −0.253 | 0.2384 |
| Our DFT code | r2scan | 500 | Au20Zn12Ba4O1H2 | 45.241 | 7 | −327645.01034 |  | −0.192 | 0.2593 |
| Our DFT code | r2scan | 500 | Au20Zn12Ba4O1H2 | 45.241 | 7 | −327645.25674 |  | −0.232 | 0.3356 |
| Our DFT code | r2scan | 500 | Au20Zn12Ba4O1H2 | 45.241 | 7 | −327645.60818 |  | −0.319 | 0.2629 |
| Our DFT code | r2scan | 500 | Au20Zn12Ba4O1H2 | 45.241 | 7 | −327645.62363 |  | −0.324 | 0.2438 |
| Our DFT code | r2scan | 500 | Au20Zn12Ba4O1H2 | 45.241 | 7 | −327645.62636 |  | −0.327 | 0.2441 |
| Our DFT code | r2scan | 500 | Au20Zn12Ba4O1H2 | 45.241 | 7 | −327645.66862 |  | −0.294 | 0.4355 |
| Our DFT code | r2scan | 500 | Au20Zn12Ba4O1H2 | 45.241 | 7 | −327645.56094 |  | −0.357 | 0.2452 |
| Our DFT code | r2scan | 500 | Au20Zn12Ba4O1H2 | 45.241 | 7 | −327645.56374 |  | −0.339 | 0.2308 |
| Our DFT code | r2scan | 500 | Au20Zn12Ba4O1H2 | 45.241 | 7 | −327645.61590 |  | −0.306 | 0.5242 |
| Our DFT code | r2scan | 500 | Au20Zn12Ba4O1H2 | 45.241 | 7 | −327645.58222 |  | −0.270 | 0.2628 |
| Our DFT code | r2scan | 500 | Au20Zn12Ba4O1H2 | 45.241 | 7 | −327645.61109 |  | −0.299 | 0.2560 |
| Our DFT code | r2scan | 500 | Au20Zn12Ba4O1H2 | 45.241 | 7 | −327645.64949 |  | −0.317 | 0.2561 |
| Our DFT code | r2scan | 500 | Au20Zn12Ba4O1H2 | 45.241 | 7 | −327645.69998 |  | −0.343 | 0.2562 |
| Our DFT code | r2scan | 500 | Au20Zn12Ba4O1H2 | 45.241 | 7 | −327645.76912 |  | −0.360 | 0.2563 |
| Our DFT code | r2scan | 500 | Au20Zn12Ba4O1H2 | 45.241 | 7 | −327645.85701 |  | −0.379 | 0.2557 |
| Our DFT code | r2scan | 500 | Au20Zn12Ba4O1H2 | 45.241 | 7 | −327645.94431 |  | −0.381 | 0.2562 |
| Our DFT code | r2scan | 500 | Au20Zn12Ba4O1H2 | 45.241 | 7 | −327646.07403 |  | −0.347 | 0.2553 |
| Our DFT code | r2scan | 500 | Au20Zn12Ba4O1H2 | 45.241 | 7 | −327646.03383 |  | −0.372 | 0.2564 |
| Our DFT code | r2scan | 500 | Au20Zn12Ba4O1H2 | 45.241 | 7 | −327646.11684 |  | −0.287 | 0.2549 |
| Our DFT code | r2scan | 500 | Au20Zn12Ba4O1H2 | 45.241 | 7 | −327646.12371 |  | −0.283 | 0.2548 |
| Our DFT code | r2scan | 500 | Au20Zn12Ba4O1H2 | 45.241 | 7 | −327646.13265 |  | −0.271 | 0.2546 |
| Our DFT code | r2scan | 500 | Au20Zn12Ba4O1H2 | 45.241 | 7 | −327646.14123 |  | −0.262 | 0.2548 |
| Our DFT code | r2scan | 500 | Au20Zn12Ba4O1H2 | 45.241 | 7 | −327646.14885 |  | −0.254 | 0.2548 |
| Our DFT code | r2scan | 500 | Au20Zn12Ba4O1H2 | 45.241 | 7 | −327646.14785 |  | −0.253 | 0.2547 |
| Our DFT code | r2scan | 500 | Au20Zn12Ba4O1H2 | 45.241 | 7 | −327646.14159 |  | −0.238 | 0.2505 |
| Our DFT code | r2scan | 500 | Au20Zn12Ba4O1H2 | 45.241 | 7 | −327646.14500 |  | −0.233 | 0.2495 |
| Our DFT code | r2scan | 500 | Au20Zn12Ba4O1H2 | 45.241 | 7 | −327646.11631 |  | −0.258 | 0.2505 |
| Our DFT code | r2scan | 500 | Au20Zn12Ba4O1H2 | 45.241 | 7 | −327646.16649 |  | −0.223 | 0.2590 |
| Our DFT code | r2scan | 500 | Au20Zn12Ba4O1H2 | 45.241 | 7 | −327646.16485 |  | −0.227 | 0.2529 |
| Our DFT code | r2scan | 500 | Au20Zn12Ba4O1H2 | 45.241 | 7 | −327646.36850 |  | −0.334 | 0.2336 |
| Our DFT code | r2scan | 500 | Au20Zn12Ba4O1H2 | 45.241 | 16 | −327645.63376 |  | −0.324 | 0.2144 |
| Our DFT code | r2scan | 500 | Au20Zn12Ba4 | 49.011 | 16 | −327045.12137 |  | −0.252 | 0.2241 |
| Our DFT code | r2scan | 500 | Au20Zn12Ba4O1H2 | 45.241 | 16 | −327646.14892 |  | −0.220 | 0.2253 |
| Our DFT code | r2scan | 500 | Au20Zn12Ba4O1H2 | 45.241 | 16 | −327646.36361 |  | −0.332 | 0.2017 |

Further known sources of error: the slab's atoms that were held still.
